# Phonons of K2LuBr5 in DFT: KLuBr4

Calculated with VASP (r²SCAN+rVV10) and phonopy.

## The displacements

| Run | Atom | Displacement (Å) | Energy above the undisplaced cell (meV) | Restoring force over displacement (eV/Å²) | Electronic steps |
| --- | --- | --- | --- | --- | --- |
| 1 | K 1 | 0.0000 0.0000 −0.0200 | 0.30 | 1.511 | 16 |
| 2 | K 1 | 0.0000 −0.0200 0.0000 | 0.45 | 2.293 | 17 |
| 3 | K 1 | −0.0200 0.0000 0.0000 | 0.34 | 1.688 | 15 |
| 4 | Br 9 | 0.0000 −0.0146 −0.0136 | 0.57 | 2.436 | 19 |
| 5 | Br 9 | −0.0200 0.0000 0.0000 | 0.62 | 4.119 | 17 |
| 6 | Br 13 | 0.0000 0.0000 −0.0200 | 0.91 | 4.270 | 15 |
| 7 | Br 13 | 0.0000 −0.0200 0.0000 | 0.91 | 4.698 | 17 |
| 8 | Br 13 | −0.0200 0.0000 0.0000 | 0.40 | 2.229 | 13 |
| 9 | Br 21 | 0.0000 −0.0146 −0.0136 | 0.84 | 3.927 | 13 |
| 10 | Br 21 | −0.0200 0.0000 0.0000 | 0.47 | 2.916 | 15 |
| 11 | Br 25 | 0.0000 −0.0146 −0.0136 | 0.40 | 2.612 | 14 |
| 12 | Br 25 | −0.0200 0.0000 0.0000 | 1.38 | 5.843 | 12 |
| 13 | Lu 29 | 0.0000 −0.0146 −0.0136 | 1.17 | 6.647 | 17 |
| 14 | Lu 29 | −0.0200 0.0000 0.0000 | 1.95 | 8.464 | 14 |
| 15 | K 1 | 0.0000 0.0000 0.0200 | 0.30 | 1.523 | 16 |
| 16 | K 1 | 0.0000 0.0200 0.0000 | 0.47 | 2.314 | 16 |
| 17 | K 1 | 0.0200 0.0000 0.0000 | 0.30 | 1.667 | 21 |
| 18 | Br 9 | 0.0000 0.0146 0.0136 | 0.39 | 2.447 | 16 |
| 19 | Br 9 | 0.0200 0.0000 0.0000 | 1.07 | 4.363 | 14 |
| 20 | Br 13 | 0.0000 0.0000 0.0200 | 0.78 | 4.177 | 15 |
| 21 | Br 13 | 0.0000 0.0200 0.0000 | 1.01 | 4.848 | 15 |
| 22 | Br 13 | 0.0200 0.0000 0.0000 | 0.49 | 2.232 | 16 |
| 23 | Br 21 | 0.0000 0.0146 0.0136 | 0.72 | 3.814 | 15 |
| 24 | Br 21 | 0.0200 0.0000 0.0000 | 0.69 | 2.933 | 16 |
| 25 | Br 25 | 0.0000 0.0146 0.0136 | 0.64 | 2.609 | 16 |
| 26 | Br 25 | 0.0200 0.0000 0.0000 | 0.91 | 5.463 | 15 |
| 27 | Lu 29 | 0.0000 0.0146 0.0136 | 1.48 | 6.421 | 16 |
| 28 | Lu 29 | 0.0200 0.0000 0.0000 | 1.52 | 8.353 | 16 |

## The run that the report quotes

```
DAV:   8    -0.541683780313E+03   -0.15793E-03   -0.67850E-04  5096   0.174E-01    0.398E-02
DAV:   9    -0.541683803305E+03   -0.22992E-04   -0.23643E-04  4108   0.640E-02    0.151E-02
DAV:  10    -0.541683828567E+03   -0.25262E-04   -0.64325E-05  4088   0.432E-02    0.827E-03
DAV:  11    -0.541683846491E+03   -0.17924E-04   -0.84193E-06  3408   0.490E-02    0.522E-03
DAV:  12    -0.541683859059E+03   -0.12568E-04   -0.83143E-06  2624   0.132E-02    0.281E-03
DAV:  13    -0.541683867732E+03   -0.86729E-05   -0.18602E-06  2168   0.138E-02    0.126E-03
DAV:  14    -0.541683868546E+03   -0.81371E-06   -0.47853E-07  1928   0.124E-02
   1 F= -.54168387E+03 E0= -.54168387E+03  d E =-.404335E-25
```

```
  FREE ENERGIE OF THE ION-ELECTRON SYSTEM (eV)
  ---------------------------------------------------
  free  energy   TOTEN  =      -541.68386855 eV

  energy  without entropy=     -541.68386855  energy(sigma->0) =     -541.68386855
 POSITION                                       TOTAL-FORCE (eV/Angst)
 -----------------------------------------------------------------------------------
     -4.28129     -4.51760     -3.53403        -0.004693     -0.004230      0.001739
     -8.71098     -4.37181     -4.73888        -0.005570      0.004152      0.002374
     -2.21484     -4.37181     -7.67048         0.001770     -0.002792     -0.001643
     -8.71098     -0.07289     -4.73888        -0.005570     -0.004152      0.002374
    -10.77742     -4.51760     -0.60242         0.001653      0.004300     -0.004424
     -4.28129     -8.81652     -3.53403        -0.004693      0.004230      0.001739
    -10.77742     -8.81652     -0.60242         0.001653     -0.004300     -0.004424
     -2.21484     -0.07289     -7.67048         0.001770      0.002792     -0.001643
     -2.39729     -2.22235     -5.02788        -0.051925      0.000000     -0.013702
    -10.59497     -6.66706     -3.24502         0.001085      0.000000     -0.010142
     -4.09884     -6.66706     -0.89143         0.007629      0.000000      0.009175
     -8.89343     -2.22235     -7.38147        -0.001216      0.000000     -0.009895
     -0.88179     -4.85359     -2.71672        -0.014189     -0.008309      0.005898
    -12.11048     -4.03583     -5.55618        -0.012961      0.003161      0.010006
     -5.61435     -4.03583     -6.85317         0.003204      0.001003     -0.000299
    -12.11048     -0.40888     -5.55618        -0.012961     -0.003161      0.010006
     -7.37792     -4.85359     -1.41973         0.002750     -0.000722      0.002661
     -0.88179     -8.48054     -2.71672        -0.014189      0.008309      0.005898
     -7.37792     -8.48054     -1.41973         0.002750      0.000722      0.002661
     -5.61435     -0.40888     -6.85317         0.003204     -0.001003     -0.000299
     -0.11755     -2.22235     -0.64114        -0.017645      0.000000      0.000654
    -12.87471     -6.66706     -7.63176         0.001923      0.000000     -0.001186
     -6.37858     -6.66706     -4.77759         0.007109      0.000000     -0.001652
     -6.61369     -2.22235     -3.49531         0.000637      0.000000      0.001933
     -3.86629     -2.22235     -1.23199         0.010573      0.000000     -0.008734
     -9.12598     -6.66706     -7.04091        -0.001347      0.000000      0.006799
     -2.62984     -6.66706     -5.36844        -0.006007      0.000000     -0.006312
    -10.36243     -2.22235     -2.90446        -0.058210      0.000000     -0.004737
     -0.09590     -2.22235     -3.49619         0.179993      0.000000      0.009627
    -12.91637     -6.66706     -4.77671         0.004534      0.000000     -0.001156
     -6.42023     -6.66706     -7.63265        -0.016969      0.000000     -0.013252
     -6.57204     -2.22235     -0.64026        -0.004092      0.000000      0.009959
 -----------------------------------------------------------------------------------
    total drift:                                0.002270     -0.000000      0.000450
```

## Frequencies at the wave vectors that the supercell holds, in THz

Further known sources of error: the phonons' missing dipole–dipole term.
